# A pull to the peak of the stress for S1: Eu3Nb4CrO16

Its self-consistent runs, the preliminary ones and those for corrections included. Energies and band edges depend on the program, functional, cutoff and k-points. A gap that is reported also takes in k-points off these meshes. This build of our DFT code has its own zero of energy, so its totals and levels can't be compared with an earlier build's, and its gaps can differ too
| Program | Functional | Cutoff (eV) | Cell | Å³/atom | k-points | Energy (eV) | Band edges on its mesh (eV) | Pressure (GPa) | Largest force (eV/Å) |
| --- | --- | --- | --- | --- | --- | --- | --- | --- | --- |
| Our DFT code | r2scan+rvv10 (spin) | 500 | Eu6Cr2Nb8O32 | 12.026 | 8 | −495.87253 | −4.2468 −4.1677 | 1.223 | 0.3708 |
| Our DFT code | r2scan+rvv10 (spin) | 500 | Eu6Cr2Nb8O32 | 12.062 | 28 | −495.94440 | −4.1193 −4.1081 | 0.000 | 0.0017 |
| Our DFT code | r2scan+rvv10 (spin) | 500 | Eu6Cr2Nb8O32 | 12.062 | 53 | −495.94440 | −4.1178 −4.1094 | 0.001 | 0.0017 |
| Our DFT code | r2scan+rvv10 (spin) | 500 | Eu6Cr2Nb8O32 | 12.115 | 44 | −495.90614 | −4.1497 −4.1409 | −0.878 | 0.0012 |
| Our DFT code | r2scan+rvv10 (spin) | 500 | Eu6Cr2Nb8O32 | 12.249 | 44 | −495.85423 |  | −2.401 | 0.0019 |
| Our DFT code | r2scan+rvv10 (spin) | 500 | Eu6Cr2Nb8O32 | 12.222 | 44 | −495.84821 |  | −2.438 | 0.0012 |
| Our DFT code | r2scan+rvv10 (spin) | 500 | Eu6Cr2Nb8O32 | 12.114 | 44 | −495.88345 | −4.1650 −4.1514 | −0.765 | 0.0014 |
| Our DFT code | r2scan+rvv10 (spin) | 500 | Eu6Cr2Nb8O32 | 12.100 | 44 | −495.90694 | −4.1455 −4.1345 | −0.680 | 0.0011 |
| Our DFT code | r2scan+rvv10 (spin) | 500 | Eu6Cr2Nb8O32 | 12.204 | 44 | −495.34846 | −4.2164 −4.1996 | −2.586 | 0.0010 |
| Our DFT code | r2scan+rvv10 (spin) | 500 | Eu6Cr2Nb8O32 | 12.223 | 44 | −495.34926 | −4.2247 −4.2092 | −2.805 | 0.0011 |
| Our DFT code | r2scan+rvv10 (spin) | 500 | Eu6Cr2Nb8O32 | 12.369 | 44 | −493.57463 |  | −5.252 | 0.0057 |
| Our DFT code | r2scan+rvv10 (spin) | 500 | Eu6Cr2Nb8O32 | 12.409 | 44 | −493.57997 |  | −5.667 | 0.0040 |
| Our DFT code | r2scan+rvv10 (spin) | 500 | Eu6Cr2Nb8O32 | 12.577 | 44 | −490.69400 |  | −7.943 | 0.0074 |
| Our DFT code | r2scan+rvv10 (spin) | 500 | Eu6Cr2Nb8O32 | 12.626 | 44 | −490.70979 |  | −8.352 | 0.0092 |
| Our DFT code | r2scan+rvv10 (spin) | 500 | Eu6Cr2Nb8O32 | 12.826 | 44 | −486.97510 |  | −8.704 | 0.0077 |
| Our DFT code | r2scan+rvv10 (spin) | 500 | Eu6Cr2Nb8O32 | 12.936 | 44 | −487.24778 |  | −3.785 | 0.0042 |
| Our DFT code | r2scan+rvv10 (spin) | 500 | Eu6Cr2Nb8O32 | 13.152 | 44 | −489.03302 |  | −9.581 | 0.0070 |
| Our DFT code | r2scan+rvv10 (spin) | 500 | Eu6Cr2Nb8O32 | 13.314 | 44 | −489.55664 |  | −10.426 | 0.0085 |
| Our DFT code | r2scan+rvv10 (spin) | 500 | Eu6Cr2Nb8O32 | 13.176 | 44 | −490.20787 |  | −8.850 | 0.0016 |
| Our DFT code | r2scan+rvv10 (spin) | 500 | Eu6Cr2Nb8O32 | 12.960 | 44 | −490.54141 |  | −6.060 | 0.0014 |
| Our DFT code | r2scan+rvv10 (spin) | 500 | Eu6Cr2Nb8O32 | 12.990 | 44 | −490.52188 |  | −6.496 | 0.0104 |
| Our DFT code | r2scan+rvv10 (spin) | 500 | Eu6Cr2Nb8O32 | 12.519 | 44 | −492.27388 |  | −7.108 | 0.0033 |
| Our DFT code | r2scan+rvv10 (spin) | 500 | Eu6Cr2Nb8O32 | 12.728 | 44 | −488.91887 |  | −9.325 | 0.0054 |
| Our DFT code | r2scan+rvv10 (spin) | 500 | Eu6Cr2Nb8O32 | 12.751 | 44 | −488.94037 |  | −9.411 | 0.0028 |
| Our DFT code | r2scan+rvv10 (spin) | 500 | Eu6Cr2Nb8O32 | 12.748 | 44 | −488.94625 |  | −9.352 | 0.0091 |
| Our DFT code | r2scan+rvv10 (spin) | 500 | Eu6Cr2Nb8O32 | 12.687 | 44 | −489.84969 |  | −8.915 | 0.0060 |
| Our DFT code | r2scan+rvv10 (spin) | 500 | Eu6Cr2Nb8O32 | 12.806 | 44 | −488.01889 | −4.5920 −4.5502 | −9.324 | 0.0034 |
| Our DFT code | r2scan+rvv10 (spin) | 500 | Eu6Cr2Nb8O32 | 12.816 | 44 | −488.02714 | −4.5904 −4.5493 | −9.295 | 0.0056 |
